# Thermodynamic integration for F1-1: Li4MgN2O8

Its self-consistent runs, the preliminary ones and those for corrections included. Energies and band edges depend on the cutoff and k-points, and different programs and functionals share no zero
| Program | Functional | Cutoff (eV) | Cell | Å³/atom | k-points | Energy (eV) | Pressure (GPa) | Largest force (eV/Å) |
| --- | --- | --- | --- | --- | --- | --- | --- | --- |
| VASP | r2scan+rvv10 | 600 | Li16Mg4N8O32 | 9.454 | 10 | −425.91749 | −0.197 | 0.0704 |
| VASP | r2scan+rvv10 | 600 | Li32Mg8N16O64 | 10.877 | 3 | −825.39714 | −1.243 | 9.6792 |
| VASP | r2scan+rvv10 | 600 | Li32Mg8N16O64 | 14.131 | 3 | −814.22295 | −2.341 | 10.9463 |
| VASP | r2scan+rvv10 | 600 | Li32Mg8N16O64 | 15.777 | 3 | −796.45032 | −0.757 | 9.5352 |
| VASP | r2scan+rvv10 | 600 | Li32Mg8N16O64 | 13.498 | 3 | −808.01696 | −2.633 | 6.5963 |
| VASP | r2scan+rvv10 | 600 | Li32Mg8N16O64 | 10.181 | 3 | −835.33321 | −0.133 | 7.7024 |
| VASP | r2scan+rvv10 | 600 | Li32Mg8N16O64 | 12.946 | 3 | −819.01846 | −2.754 | 6.3143 |
| VASP | r2scan+rvv10 | 600 | Li32Mg8N16O64 | 15.569 | 3 | −806.87507 | −2.598 | 6.5474 |
| VASP | r2scan+rvv10 | 600 | Li32Mg8N16O64 | 15.633 | 3 | −793.70392 | −1.242 | 7.8286 |
| VASP | r2scan+rvv10 | 600 | Li32Mg8N16O64 | 13.951 | 3 | −805.45150 | 0.468 | 14.4507 |
| VASP | r2scan+rvv10 | 600 | Li32Mg8N16O64 | 15.396 | 3 | −795.63505 | −0.188 | 10.0969 |
| VASP | r2scan+rvv10 | 600 | Li32Mg8N16O64 | 9.779 | 3 | −843.53052 | −0.322 | 4.2224 |
| VASP | r2scan+rvv10 | 600 | Li32Mg8N16O64 | 14.124 | 3 | −794.52009 | 1.447 | 14.1215 |
| VASP | r2scan+rvv10 | 600 | Li32Mg8N16O64 | 15.297 | 3 | −801.98359 | −1.341 | 13.8446 |
